# Inelastic neutron scattering: CsRbAgBrF2, polymorph S191

The nominal charges in CsRbAgBrF2 are Cs +1, Rb +1, Ag +1, Br -1 and F -1.

Inelastic neutron scattering of polymorph S191: peaks of a powder's coherent one-phonon spectrum at 20 K, from the learned potential's phonons, averaged over Q from 2 to 10 1/Å
A peak is a bin, 0.49 meV wide, that stands over three combined standard errors above the dip between it and any higher one. The search starts after the first bin that lies wholly above 0.1 THz, and at most the ten highest are listed.
| Energy (meV) | THz | S (fm² per meV and atom) | Standard error of S over ten batches of directions |
| --- | --- | --- | --- |
| 4.1 | 1.00 | 0.4601 | ±0.0134 |
| 10.0 | 2.42 | 0.1880 | ±0.0029 |
| 11.5 | 2.77 | 0.1506 | ±0.0051 |
| 12.4 | 3.01 | 0.1803 | ±0.0058 |
| 16.8 | 4.07 | 0.2681 | ±0.0063 |
| 20.7 | 5.01 | 0.1704 | ±0.0051 |
| 24.1 | 5.84 | 0.1156 | ±0.0037 |
| 25.1 | 6.07 | 0.1117 | ±0.0034 |
| 27.1 | 6.54 | 0.0620 | ±0.0029 |
| 34.9 | 8.43 | 0.0572 | ±0.0019 |

Limits and warnings
The bars cover the sampling alone. Incoherent scattering, absorption, scattering by several phonons and the modes' widths are left out, as is which Q and E an instrument can reach.
With the force constants interpolated between the supercell's own wave vectors, S191 has imaginary modes down to 0.10i THz, which are left out of any sum that meets them. At q = (−1/23, 2/23, 4/23) in the conventional cell's reciprocal axes, interpolation gives 0.10i THz, and a supercell that holds that wave vector gives 0.33 THz. So that mode is an artefact of the interpolation.
In S191 42% of the rms force at 300 K isn't harmonic, so its values at that temperature and above are rough.
No separate long-range electric term is added to the phonons, so the splitting of longitudinal from transverse optical modes is missing at Γ and rough near it.

Wall time and hardware
The phonons, the pair distributions and the neutron spectra together, in the learned potential, for S191 (12 atoms in the cell): 6 s on one H100 and 20 CPU cores, both shared with up to five other calculations.
